# More states and competing phases in DFT: GdMnSbO5

DFT here is VASP in r²SCAN+rVV10.

S4, as DFT relaxed it:
P-1; a 5.351, b 6.083, c 7.347, α 109.5, β 93.6, γ 111.9
Gd 2i 0.835 0.188 0.203
Mn 2i 0.859 0.196 0.721
Sb 1h 0.500 0.500 0.500
Sb 1e 0.500 0.500 0.000
O 2i 0.338 0.487 0.741
O 2i 0.121 0.275 0.992
O 2i 0.807 0.834 0.645
O 2i 0.249 0.660 0.464
O 2i 0.442 0.820 0.111
Gd has 6 O at 2.23–2.64 Å; Mn has 4 O at 1.99–2.15 Å; Sb has 6 O at 1.95–2.03 Å.

The relaxation of S4 on the coarser k-mesh, printed by the script:
step   energy/eV  volume/Å³  force/(eV/Å)  pressure/GPa  cycles
   1  -260.17461    203.545        0.4277         1.513      35
   2  -260.20554    204.267        0.0888        -0.415      28
   3  -260.20267    204.203        0.0856         0.246      23
   4  -260.20566    204.208        0.0405         0.195      20
   5  -260.20675    204.156        0.0369         0.041      22
   6  -260.20676    204.331        0.0194        -0.015      20

VASP's OSZICAR for S4, on the final 5×5×4 k-mesh:
       N       E                     dE             d eps       ncg     rms          rms(c)
DAV:   1     0.342286839598E+04    0.34229E+04   -0.59692E+04 40504   0.108E+04
DAV:   2     0.905693968082E+03   -0.25172E+04   -0.22292E+04 43160   0.212E+03
DAV:   3    -0.518810369617E+02   -0.95758E+03   -0.88173E+03 45400   0.751E+02
DAV:   4    -0.282599626977E+03   -0.23072E+03   -0.21809E+03 45248   0.387E+02
DAV:   5    -0.317458050655E+03   -0.34858E+02   -0.33726E+02 45680   0.217E+02
DAV:   6    -0.323200900071E+03   -0.57428E+01   -0.55600E+01 45672   0.904E+01    0.151E+02
DAV:   7    -0.259060735517E+03    0.64140E+02   -0.73882E+01 42824   0.143E+02    0.652E+01
DAV:   8    -0.259641793576E+03   -0.58106E+00   -0.18472E+01 45664   0.703E+01    0.695E+01
DAV:   9    -0.260122066229E+03   -0.48027E+00   -0.47401E+00 45144   0.233E+01    0.854E+01
DAV:  10    -0.259713794153E+03    0.40827E+00   -0.75445E+00 41848   0.632E+01    0.105E+02
DAV:  11    -0.260884162845E+03   -0.11704E+01   -0.60914E+00 44440   0.188E+01    0.174E+02
DAV:  12    -0.261063221722E+03   -0.17906E+00   -0.85359E-01 42640   0.879E+00    0.185E+02
DAV:  13    -0.261002933143E+03    0.60289E-01   -0.22738E-01 45336   0.446E+00    0.187E+02
DAV:  14    -0.260975283537E+03    0.27650E-01   -0.12533E-01 43120   0.413E+00    0.193E+02
DAV:  15    -0.260383811182E+03    0.59147E+00   -0.12354E+00 39056   0.241E+01    0.170E+02
DAV:  16    -0.260414302835E+03   -0.30492E-01   -0.68449E-01 42640   0.884E+00    0.157E+02
DAV:  17    -0.260467101797E+03   -0.52799E-01   -0.32581E-01 42640   0.599E+00    0.149E+02
DAV:  18    -0.260428428129E+03    0.38674E-01   -0.17113E-01 43440   0.393E+00    0.134E+02
DAV:  19    -0.260406600897E+03    0.21827E-01   -0.44893E-02 40456   0.381E+00    0.132E+02
DAV:  20    -0.260388555566E+03    0.18045E-01   -0.23654E-02 44448   0.115E+00    0.131E+02
DAV:  21    -0.260384599541E+03    0.39560E-02   -0.10953E-02 44376   0.102E+00    0.130E+02
DAV:  22    -0.260380897085E+03    0.37025E-02   -0.71706E-03 45208   0.854E-01    0.128E+02
DAV:  23    -0.260373092752E+03    0.78043E-02   -0.48471E-03 44160   0.575E-01    0.125E+02
DAV:  24    -0.260372472489E+03    0.62026E-03   -0.26457E-03 44728   0.442E-01    0.124E+02
DAV:  25    -0.260353133627E+03    0.19339E-01   -0.43817E-03 38152   0.948E-01    0.121E+02
DAV:  26    -0.260318429086E+03    0.34705E-01   -0.16190E-02 40952   0.154E+00    0.112E+02
DAV:  27    -0.260289377193E+03    0.29052E-01   -0.17188E-02 40848   0.153E+00    0.984E+01
DAV:  28    -0.260248343300E+03    0.41034E-01   -0.42373E-02 40784   0.220E+00    0.747E+01
DAV:  29    -0.260229739704E+03    0.18604E-01   -0.25004E-02 42632   0.146E+00    0.595E+01
DAV:  30    -0.260217462349E+03    0.12277E-01   -0.14505E-02 40656   0.148E+00    0.418E+01
DAV:  31    -0.260208434821E+03    0.90275E-02   -0.18994E-02 41136   0.160E+00    0.243E+01
DAV:  32    -0.260206611168E+03    0.18237E-02   -0.16307E-02 44752   0.117E+00    0.120E+01
DAV:  33    -0.260206717043E+03   -0.10588E-03   -0.52280E-03 43072   0.754E-01    0.507E+00
DAV:  34    -0.260206989522E+03   -0.27248E-03   -0.29505E-03 44312   0.354E-01    0.151E+00
DAV:  35    -0.260207111590E+03   -0.12207E-03   -0.13028E-03 42432   0.235E-01    0.654E-01
DAV:  36    -0.260207185658E+03   -0.74068E-04   -0.84655E-04 42768   0.160E-01    0.130E-01
DAV:  37    -0.260207217974E+03   -0.32315E-04   -0.41347E-04 36504   0.145E-01    0.124E-01
DAV:  38    -0.260207241291E+03   -0.23318E-04   -0.27548E-04 33344   0.907E-02    0.528E-02
DAV:  39    -0.260207258448E+03   -0.17157E-04   -0.15706E-04 27568   0.762E-02    0.704E-02
DAV:  40    -0.260207269121E+03   -0.10673E-04   -0.99229E-05 24320   0.591E-02    0.513E-02
DAV:  41    -0.260207277256E+03   -0.81355E-05   -0.60368E-05 22608   0.484E-02    0.491E-02
DAV:  42    -0.260207281482E+03   -0.42252E-05   -0.38363E-05 19704   0.395E-02
   1 F= -.26020728E+03 E0= -.26020728E+03  d E =-.885884E-43  mag=    24.0000

S5, as DFT relaxed it:
P2/c; a 10.442, b 5.270, c 7.284, α 90.0, β 103.2, γ 90.0
Gd 4g 0.822 0.525 0.754
Mn 4g 0.639 0.996 0.384
Sb 2b 0.500 0.500 0.500
Sb 2a 0.000 0.000 0.500
O 4g 0.603 0.201 0.123
O 4g 0.671 0.645 0.997
O 2e 0.000 0.172 0.250
O 4g 0.928 0.319 0.562
O 4g 0.822 0.847 0.409
O 2f 0.500 0.684 0.250
Gd has 6 O at 2.25–2.69 Å; Mn has 5 O at 2.04–2.26 Å; Sb has 6 O at 1.94–2.06 Å.

The relaxation of S5 on the coarser k-mesh, printed by the script:
step   energy/eV  volume/Å³  force/(eV/Å)  pressure/GPa  cycles
   1  -520.14306    387.779        0.3339         2.026      50
   2  -520.22611    389.593        0.1092         0.175      54
   3  -520.23545    390.193        0.0415        -0.087      40
   4  -520.23547    390.302        0.0674        -0.018      25
   5  -520.23636      390.2        0.0894         0.174      38
   6  -520.23828    390.265        0.0729         0.056      27
   7  -520.19051    390.694        0.3082         0.674      45
   8  -520.23858    390.382        0.1713         0.329      51
   9  -520.20446    391.969        0.2923         0.289      47
  10  -520.23737    390.695        0.1696         0.015      43
  11  -520.23868    390.382        0.0826         0.121      35
  12  -520.24405    390.611        0.2153        -0.267      28
  13   -520.2402    390.284        0.0339         0.022      25

VASP's OSZICAR for S5, on the final 5×4×3 k-mesh:
       N       E                     dE             d eps       ncg     rms          rms(c)
DAV:   1     0.702393935968E+04    0.70239E+04   -0.11544E+05 33855   0.109E+04
DAV:   2     0.197190960087E+04   -0.50520E+04   -0.44290E+04 34020   0.212E+03
DAV:   3    -0.456000595415E+02   -0.20175E+04   -0.18474E+04 37380   0.760E+02
DAV:   4    -0.548052410336E+03   -0.50245E+03   -0.47299E+03 37455   0.410E+02
DAV:   5    -0.630576553193E+03   -0.82524E+02   -0.79529E+02 37770   0.251E+02
DAV:   6    -0.645791268287E+03   -0.15215E+02   -0.14754E+02 37800   0.110E+02    0.239E+02
DAV:   7    -0.517447402925E+03    0.12834E+03   -0.19763E+02 35235   0.149E+02    0.967E+01
DAV:   8    -0.519209377633E+03   -0.17620E+01   -0.40501E+01 37710   0.694E+01    0.992E+01
DAV:   9    -0.520109999741E+03   -0.90062E+00   -0.11032E+01 37800   0.280E+01    0.116E+02
DAV:  10    -0.519435954203E+03    0.67405E+00   -0.95891E+00 34185   0.497E+01    0.172E+02
DAV:  11    -0.520005204065E+03   -0.56925E+00   -0.45739E+00 35805   0.148E+01    0.162E+02
DAV:  12    -0.520176323862E+03   -0.17112E+00   -0.10533E+00 36165   0.882E+00    0.169E+02
DAV:  13    -0.520237109210E+03   -0.60785E-01   -0.49746E-01 37410   0.407E+00    0.161E+02
DAV:  14    -0.522113227467E+03   -0.18761E+01   -0.15348E+01 34680   0.403E+01    0.215E+02
DAV:  15    -0.521152315758E+03    0.96091E+00   -0.32561E+00 35355   0.142E+01    0.155E+02
DAV:  16    -0.520472409973E+03    0.67991E+00   -0.15097E+00 36795   0.104E+01    0.138E+02
DAV:  17    -0.520183250807E+03    0.28916E+00   -0.11856E+00 37320   0.747E+00    0.644E+01
DAV:  18    -0.520215622383E+03   -0.32372E-01   -0.76888E-01 37005   0.575E+00    0.294E+00
DAV:  19    -0.520235443994E+03   -0.19822E-01   -0.26264E-01 32895   0.533E+00    0.112E+01
DAV:  20    -0.520239003299E+03   -0.35593E-02   -0.57592E-02 36990   0.183E+00    0.460E+00
DAV:  21    -0.520242456894E+03   -0.34536E-02   -0.45089E-02 37185   0.151E+00    0.439E+00
DAV:  22    -0.520243020181E+03   -0.56329E-03   -0.21289E-02 35925   0.118E+00    0.545E-01
DAV:  23    -0.520244687070E+03   -0.16669E-02   -0.14741E-02 37545   0.669E-01    0.229E+00
DAV:  24    -0.520244964921E+03   -0.27785E-03   -0.69613E-03 37680   0.599E-01    0.763E-01
DAV:  25    -0.520245283228E+03   -0.31831E-03   -0.40508E-03 37680   0.393E-01    0.570E-01
DAV:  26    -0.520245531516E+03   -0.24829E-03   -0.24582E-03 37440   0.321E-01    0.423E-01
DAV:  27    -0.520245689892E+03   -0.15838E-03   -0.15870E-03 37695   0.230E-01    0.253E-01
DAV:  28    -0.520245799241E+03   -0.10935E-03   -0.10477E-03 36945   0.193E-01    0.205E-02
DAV:  29    -0.520245872435E+03   -0.73194E-04   -0.68404E-04 36120   0.138E-01    0.240E-02
DAV:  30    -0.520245918458E+03   -0.46023E-04   -0.44307E-04 34230   0.113E-01    0.279E-02
DAV:  31    -0.520245946105E+03   -0.27647E-04   -0.27898E-04 30225   0.821E-02    0.600E-02
DAV:  32    -0.520245962917E+03   -0.16812E-04   -0.17682E-04 27045   0.683E-02    0.200E-02
DAV:  33    -0.520245971558E+03   -0.86405E-05   -0.98969E-05 20280   0.530E-02    0.357E-02
DAV:  34    -0.520245977602E+03   -0.60444E-05   -0.60518E-05 17910   0.421E-02
   1 F= -.52024598E+03 E0= -.52024598E+03  d E =-.235893E-12  mag=    48.0000

S35, as DFT relaxed it:
P212121; a 5.383, b 5.750, c 12.464, α 90.0, β 90.0, γ 90.0
Gd 4a 0.726 0.246 0.747
Mn 4a 0.258 0.781 0.085
Sb 4a 0.753 0.322 0.089
O 4a 0.633 0.358 0.244
O 4a 0.608 0.635 0.065
O 4a 0.934 0.045 0.135
O 4a 0.459 0.485 0.641
O 4a 0.419 0.168 0.059
Gd has 8 O at 2.27–2.67 Å; Mn has 6 O at 2.05–2.41 Å; Sb has 6 O at 1.95–2.05 Å.

The relaxation of S35 on the coarser k-mesh, printed by the script:
step   energy/eV  volume/Å³  force/(eV/Å)  pressure/GPa  cycles
   1  -520.05193     383.13        0.3818         1.948      56
   2  -520.10284    385.808        0.0311         0.081      33

VASP's OSZICAR for S35, on the final 4×4×2 k-mesh:
       N       E                     dE             d eps       ncg     rms          rms(c)
DAV:   1     0.865818973511E+04    0.86582E+04   -0.92352E+04 30544   0.110E+04
DAV:   2     0.327394633399E+04   -0.53842E+04   -0.43134E+04 21408   0.218E+03
DAV:   3     0.563871197397E+03   -0.27101E+04   -0.24553E+04 23768   0.749E+02
DAV:   4    -0.314356942868E+03   -0.87823E+03   -0.77853E+03 31056   0.515E+02
DAV:   5    -0.547936516254E+03   -0.23358E+03   -0.21052E+03 31984   0.399E+02
DAV:   6    -0.615991855446E+03   -0.68055E+02   -0.63547E+02 32256   0.246E+02    0.774E+02
DAV:   7    -0.508101470696E+03    0.10789E+03   -0.26030E+02 28824   0.189E+02    0.173E+02
DAV:   8    -0.516649307980E+03   -0.85478E+01   -0.11175E+02 32256   0.104E+02    0.152E+02
DAV:   9    -0.516670131998E+03   -0.20824E-01   -0.45528E+01 31480   0.896E+01    0.253E+01
DAV:  10    -0.519147949861E+03   -0.24778E+01   -0.25378E+01 31416   0.471E+01    0.375E+01
DAV:  11    -0.519731276369E+03   -0.58333E+00   -0.54517E+00 32248   0.278E+01    0.650E+01
DAV:  12    -0.519822012153E+03   -0.90736E-01   -0.16031E+00 31680   0.156E+01    0.978E+01
DAV:  13    -0.520034998649E+03   -0.21299E+00   -0.94501E-01 29736   0.142E+01    0.101E+02
DAV:  14    -0.520239210897E+03   -0.20421E+00   -0.78201E-01 32240   0.667E+00    0.108E+02
DAV:  15    -0.520276035595E+03   -0.36825E-01   -0.33373E-01 31664   0.644E+00    0.126E+02
DAV:  16    -0.520348864930E+03   -0.72829E-01   -0.19851E-01 30880   0.439E+00    0.135E+02
DAV:  17    -0.520357860753E+03   -0.89958E-02   -0.17251E-01 32064   0.336E+00    0.136E+02
DAV:  18    -0.520375389662E+03   -0.17529E-01   -0.12604E-01 32240   0.280E+00    0.137E+02
DAV:  19    -0.520393582655E+03   -0.18193E-01   -0.86963E-02 32232   0.265E+00    0.139E+02
DAV:  20    -0.520410889922E+03   -0.17307E-01   -0.67157E-02 32240   0.214E+00    0.141E+02
DAV:  21    -0.520362780963E+03    0.48109E-01   -0.53388E-02 30464   0.273E+00    0.128E+02
DAV:  22    -0.520283753008E+03    0.79028E-01   -0.60838E-02 29536   0.296E+00    0.104E+02
DAV:  23    -0.520200999195E+03    0.82754E-01   -0.80827E-02 29192   0.384E+00    0.726E+01
DAV:  24    -0.520160397798E+03    0.40601E-01   -0.89088E-02 30864   0.330E+00    0.489E+01
DAV:  25    -0.520146493050E+03    0.13905E-01   -0.74592E-02 30784   0.275E+00    0.316E+01
DAV:  26    -0.520139952138E+03    0.65409E-02   -0.53746E-02 30224   0.240E+00    0.158E+01
DAV:  27    -0.520140644351E+03   -0.69221E-03   -0.40876E-02 31616   0.177E+00    0.520E+00
DAV:  28    -0.520142585451E+03   -0.19411E-02   -0.23044E-02 30912   0.118E+00    0.291E+00
DAV:  29    -0.520143281982E+03   -0.69653E-03   -0.98871E-03 30952   0.853E-01    0.162E+00
DAV:  30    -0.520144046800E+03   -0.76482E-03   -0.92773E-03 29504   0.777E-01    0.943E-01
DAV:  31    -0.520144865786E+03   -0.81899E-03   -0.82683E-03 31984   0.624E-01    0.111E+00
DAV:  32    -0.520145408167E+03   -0.54238E-03   -0.57674E-03 32096   0.516E-01    0.507E-01
DAV:  33    -0.520145823048E+03   -0.41488E-03   -0.41304E-03 31824   0.438E-01    0.373E-01
DAV:  34    -0.520146148687E+03   -0.32564E-03   -0.33439E-03 29992   0.372E-01    0.141E-01
DAV:  35    -0.520146434714E+03   -0.28603E-03   -0.29121E-03 27888   0.336E-01    0.888E-02
DAV:  36    -0.520146648935E+03   -0.21422E-03   -0.21532E-03 26040   0.291E-01    0.100E-01
DAV:  37    -0.520146811064E+03   -0.16213E-03   -0.15954E-03 23968   0.239E-01    0.702E-02
DAV:  38    -0.520146903679E+03   -0.92615E-04   -0.10024E-03 22504   0.206E-01    0.633E-02
DAV:  39    -0.520146971318E+03   -0.67639E-04   -0.72845E-04 21136   0.162E-01    0.784E-02
DAV:  40    -0.520147032537E+03   -0.61219E-04   -0.63448E-04 20336   0.154E-01    0.900E-02
DAV:  41    -0.520147067716E+03   -0.35179E-04   -0.42577E-04 18776   0.141E-01    0.124E-02
DAV:  42    -0.520147097539E+03   -0.29823E-04   -0.31286E-04 18048   0.110E-01    0.116E-02
DAV:  43    -0.520147121275E+03   -0.23737E-04   -0.25834E-04 17264   0.102E-01    0.845E-03
DAV:  44    -0.520147137740E+03   -0.16465E-04   -0.19216E-04 16848   0.908E-02    0.484E-03
DAV:  45    -0.520147151543E+03   -0.13803E-04   -0.13636E-04 15144   0.796E-02    0.119E-02
DAV:  46    -0.520147162194E+03   -0.10651E-04   -0.10950E-04 14288   0.668E-02    0.844E-03
DAV:  47    -0.520147170485E+03   -0.82908E-05   -0.83761E-05 13472   0.628E-02
   1 F= -.52014717E+03 E0= -.52014717E+03  d E =-.532070E-54  mag=    48.0000

S49, as DFT relaxed it:
P-1; a 5.475, b 5.791, c 7.335, α 73.0, β 83.1, γ 68.1
Gd 2i 0.391 0.751 0.163
Mn 2i 0.712 0.101 0.384
Sb 1g 0.000 0.500 0.500
Sb 1c 0.000 0.500 0.000
O 2i 0.849 0.544 0.755
O 2i 0.755 0.842 0.005
O 2i 0.111 0.800 0.428
O 2i 0.636 0.756 0.413
O 2i 0.280 0.641 0.875
Gd has 7 O at 2.20–2.57 Å; Mn has 5 O at 2.05–2.32 Å; Sb has 6 O at 1.94–2.03 Å.

The relaxation of S49 on the coarser k-mesh, printed by the script:
step   energy/eV  volume/Å³  force/(eV/Å)  pressure/GPa  cycles
   1  -259.95898    205.016        0.3592          1.56      37
   2  -259.98453    205.914        0.0293         0.118      20
   3  -259.98514    206.345        0.0108        -0.073      18

VASP's OSZICAR for S49, on the final 5×5×4 k-mesh:
       N       E                     dE             d eps       ncg     rms          rms(c)
DAV:   1     0.341413145127E+04    0.34141E+04   -0.59617E+04 40512   0.108E+04
DAV:   2     0.904608585736E+03   -0.25095E+04   -0.22243E+04 43240   0.212E+03
DAV:   3    -0.500489681994E+02   -0.95466E+03   -0.87802E+03 45336   0.750E+02
DAV:   4    -0.282475448908E+03   -0.23243E+03   -0.21993E+03 45176   0.388E+02
DAV:   5    -0.317523186298E+03   -0.35048E+02   -0.33881E+02 45664   0.218E+02
DAV:   6    -0.323298857116E+03   -0.57757E+01   -0.55936E+01 45664   0.908E+01    0.155E+02
DAV:   7    -0.258608072563E+03    0.64691E+02   -0.75757E+01 42840   0.144E+02    0.675E+01
DAV:   8    -0.259388221715E+03   -0.78015E+00   -0.18937E+01 45696   0.690E+01    0.718E+01
DAV:   9    -0.259877513835E+03   -0.48929E+00   -0.46515E+00 44960   0.230E+01    0.870E+01
DAV:  10    -0.259503302993E+03    0.37421E+00   -0.71329E+00 41016   0.588E+01    0.104E+02
DAV:  11    -0.260561734961E+03   -0.10584E+01   -0.60013E+00 44624   0.186E+01    0.167E+02
DAV:  12    -0.260696978382E+03   -0.13524E+00   -0.73797E-01 42792   0.848E+00    0.174E+02
DAV:  13    -0.260676511609E+03    0.20467E-01   -0.22930E-01 45472   0.392E+00    0.179E+02
DAV:  14    -0.260690536981E+03   -0.14025E-01   -0.11312E-01 42400   0.338E+00    0.169E+02
DAV:  15    -0.260609357106E+03    0.81180E-01   -0.12340E-01 40896   0.540E+00    0.188E+02
DAV:  16    -0.260840445990E+03   -0.23109E+00   -0.63755E-01 39968   0.927E+00    0.260E+02
DAV:  17    -0.260788907271E+03    0.51539E-01   -0.11512E-01 44272   0.299E+00    0.242E+02
DAV:  18    -0.260795270998E+03   -0.63637E-02   -0.37821E-02 45600   0.114E+00    0.241E+02
DAV:  19    -0.260275850004E+03    0.51942E+00   -0.83006E-01 41768   0.963E+00    0.145E+02
DAV:  20    -0.259934703405E+03    0.34115E+00   -0.97463E-01 43592   0.123E+01    0.458E+01
DAV:  21    -0.259951168998E+03   -0.16466E-01   -0.77391E-01 42760   0.749E+00    0.319E+01
DAV:  22    -0.259981418430E+03   -0.30249E-01   -0.91605E-02 43184   0.338E+00    0.284E+01
DAV:  23    -0.260008318484E+03   -0.26900E-01   -0.15799E-01 42992   0.461E+00    0.619E+01
DAV:  24    -0.259982832147E+03    0.25486E-01   -0.17186E-01 40736   0.472E+00    0.546E+00
DAV:  25    -0.259986846775E+03   -0.40146E-02   -0.24264E-02 42472   0.262E+00    0.202E+01
DAV:  26    -0.259985629144E+03    0.12176E-02   -0.91913E-03 42856   0.107E+00    0.919E+00
DAV:  27    -0.259984882792E+03    0.74635E-03   -0.15716E-02 42552   0.139E+00    0.520E+00
DAV:  28    -0.259985071077E+03   -0.18828E-03   -0.32297E-03 43584   0.549E-01    0.193E+00
DAV:  29    -0.259985154780E+03   -0.83704E-04   -0.11451E-03 44360   0.285E-01    0.152E+00
DAV:  30    -0.259985191932E+03   -0.37152E-04   -0.46508E-04 42512   0.324E-01    0.520E-01
DAV:  31    -0.259985202742E+03   -0.10809E-04   -0.47313E-04 44616   0.146E-01    0.376E-01
DAV:  32    -0.259985215681E+03   -0.12939E-04   -0.30065E-04 41520   0.171E-01    0.114E+00
DAV:  33    -0.259985231523E+03   -0.15842E-04   -0.12212E-04 37968   0.916E-02    0.968E-01
DAV:  34    -0.259985251596E+03   -0.20073E-04   -0.88105E-05 38320   0.113E-01    0.344E-01
DAV:  35    -0.259985250951E+03    0.64565E-06   -0.34988E-05 27440   0.755E-02
   1 F= -.25998525E+03 E0= -.25998525E+03  d E =-.123762E-19  mag=    24.0000

S39, as DFT relaxed it:
P1; a 7.288, b 10.425, c 11.496, α 63.2, β 88.9, γ 89.7
Gd 0.227 0.645 0.248
Gd 0.271 0.159 0.741
Gd 0.733 0.611 0.243
Gd 0.762 0.616 0.748
Gd 0.408 0.811 0.421
Gd 0.212 0.159 0.245
Gd 0.258 0.635 0.757
Gd 0.775 0.094 0.757
Mn 0.079 0.461 0.571
Mn 0.912 0.470 0.066
Mn 0.581 0.289 0.923
Mn 0.712 0.151 0.219
Mn 0.094 0.961 0.577
Mn 0.906 0.969 0.080
Mn 0.582 0.788 0.930
Mn 0.420 0.283 0.424
Sb 0.423 0.476 0.058
Sb 0.571 0.468 0.559
Sb 0.936 0.777 0.442
Sb 0.064 0.282 0.937
Sb 0.421 0.977 0.054
Sb 0.588 0.973 0.563
Sb 0.928 0.281 0.434
Sb 0.067 0.789 0.938
O 0.478 0.598 0.627
O 0.008 0.479 0.367
O 0.981 0.149 0.873
O 0.508 0.777 0.128
O 0.618 0.304 0.730
O 0.355 0.453 0.232
O 0.143 0.427 0.764
O 0.871 0.794 0.271
O 0.008 0.633 0.114
O 0.495 0.503 0.883
O 0.515 0.624 0.384
O 0.985 0.255 0.612
O 0.836 0.389 0.925
O 0.656 0.566 0.066
O 0.338 0.375 0.554
O 0.160 0.673 0.435
O 0.174 0.881 0.048
O 0.314 0.182 0.946
O 0.677 0.375 0.440
O 0.819 0.566 0.555
O 0.491 0.111 0.618
O 0.075 0.953 0.391
O 0.982 0.656 0.872
O 0.497 0.277 0.125
O 0.666 0.833 0.737
O 0.334 0.964 0.218
O 0.116 0.952 0.766
O 0.880 0.288 0.263
O 0.991 0.141 0.116
O 0.486 0.000 0.879
O 0.513 0.091 0.380
O 0.008 0.739 0.620
O 0.833 0.878 0.948
O 0.649 0.071 0.064
O 0.356 0.862 0.594
O 0.165 0.186 0.435
O 0.174 0.390 0.037
O 0.318 0.685 0.947
O 0.700 0.848 0.481
O 0.830 0.074 0.545
Gd has 6 or 7 O at 2.23–2.62 Å; Mn has 5 or 6 O at 2.03–2.37 Å; Sb has 6 O at 1.92–2.15 Å.

The relaxation of S39 on the coarser k-mesh, printed by the script:
step    energy/eV  volume/Å³  force/(eV/Å)  pressure/GPa  cycles
   1  -1039.99371    773.106        0.4514         1.975      52
   2    -1040.107     779.44        0.0725         0.212      48
   3   -1040.1033    780.576        0.0973        -0.321      40
   4  -1040.11275    779.853        0.0828        -0.103      41
   5  -1040.10623    779.456        0.0955        -0.057      40
   6  -1040.11382    779.485        0.0256        -0.016      38

VASP's OSZICAR for S39, on the final 3×3×3 k-mesh:
       N       E                     dE             d eps       ncg     rms          rms(c)
DAV:   1     0.174779685174E+05    0.17478E+05   -0.18095E+05 48315   0.110E+04
DAV:   2     0.669432920663E+04   -0.10784E+05   -0.85849E+04 31575   0.216E+03
DAV:   3     0.122053873601E+04   -0.54738E+04   -0.49444E+04 35910   0.737E+02
DAV:   4    -0.588774199912E+03   -0.18093E+04   -0.15997E+04 48285   0.521E+02
DAV:   5    -0.107948835279E+04   -0.49071E+03   -0.44191E+03 49950   0.402E+02
DAV:   6    -0.122488140536E+04   -0.14539E+03   -0.13542E+03 50400   0.254E+02    0.118E+03
DAV:   7    -0.101463413566E+04    0.21025E+03   -0.62780E+02 45465   0.192E+02    0.254E+02
DAV:   8    -0.103250449854E+04   -0.17870E+02   -0.22947E+02 50400   0.110E+02    0.226E+02
DAV:   9    -0.103288177885E+04   -0.37728E+00   -0.87409E+01 49140   0.857E+01    0.594E+01
DAV:  10    -0.103779180643E+04   -0.49100E+01   -0.56795E+01 49350   0.496E+01    0.441E+01
DAV:  11    -0.103920139755E+04   -0.14096E+01   -0.12518E+01 50400   0.300E+01    0.749E+01
DAV:  12    -0.103939044686E+04   -0.18905E+00   -0.35976E+00 50100   0.168E+01    0.134E+02
DAV:  13    -0.103945502085E+04   -0.64574E-01   -0.13087E+00 46485   0.113E+01    0.933E+01
DAV:  14    -0.103999341540E+04   -0.53839E+00   -0.21528E+00 44985   0.182E+01    0.742E+01
DAV:  15    -0.104086676530E+04   -0.87335E+00   -0.28281E+00 48270   0.106E+01    0.180E+02
DAV:  16    -0.103984623997E+04    0.10205E+01   -0.27782E+00 43980   0.210E+01    0.401E+01
DAV:  17    -0.104006392015E+04   -0.21768E+00   -0.23716E+00 47205   0.120E+01    0.530E+01
DAV:  18    -0.104009233023E+04   -0.28410E-01   -0.98744E-01 47550   0.648E+00    0.505E+01
DAV:  19    -0.104006070979E+04    0.31620E-01   -0.31306E-01 48870   0.338E+00    0.383E+01
DAV:  20    -0.104009497805E+04   -0.34268E-01   -0.21945E-01 48105   0.322E+00    0.395E+01
DAV:  21    -0.104005174094E+04    0.43237E-01   -0.23485E-01 44925   0.576E+00    0.509E+00
DAV:  22    -0.104007711559E+04   -0.25375E-01   -0.25254E-01 50130   0.243E+00    0.961E+00
DAV:  23    -0.104008423929E+04   -0.71237E-02   -0.11078E-01 46380   0.246E+00    0.509E+00
DAV:  24    -0.104009346330E+04   -0.92240E-02   -0.97132E-02 50400   0.140E+00    0.240E+00
DAV:  25    -0.104009968733E+04   -0.62240E-02   -0.62388E-02 50115   0.156E+00    0.216E+00
DAV:  26    -0.104010331360E+04   -0.36263E-02   -0.39943E-02 49320   0.122E+00    0.630E-01
DAV:  27    -0.104010700062E+04   -0.36870E-02   -0.37512E-02 50340   0.108E+00    0.148E+00
DAV:  28    -0.104010940603E+04   -0.24054E-02   -0.24135E-02 50400   0.917E-01    0.670E-01
DAV:  29    -0.104011112803E+04   -0.17220E-02   -0.17060E-02 48495   0.841E-01    0.947E-01
DAV:  30    -0.104011273582E+04   -0.16078E-02   -0.16279E-02 50160   0.620E-01    0.116E+00
DAV:  31    -0.104011382846E+04   -0.10926E-02   -0.10881E-02 49005   0.646E-01    0.126E+00
DAV:  32    -0.104011461434E+04   -0.78588E-03   -0.78666E-03 48525   0.469E-01    0.112E+00
DAV:  33    -0.104011519553E+04   -0.58119E-03   -0.58754E-03 47250   0.431E-01    0.117E+00
DAV:  34    -0.104011563673E+04   -0.44120E-03   -0.44245E-03 45030   0.348E-01    0.101E+00
DAV:  35    -0.104011598783E+04   -0.35109E-03   -0.35295E-03 43485   0.321E-01    0.101E+00
DAV:  36    -0.104011625397E+04   -0.26615E-03   -0.26857E-03 41730   0.267E-01    0.101E+00
DAV:  37    -0.104011645571E+04   -0.20174E-03   -0.19856E-03 39540   0.234E-01    0.824E-01
DAV:  38    -0.104011662855E+04   -0.17284E-03   -0.14785E-03 37965   0.215E-01    0.581E-01
DAV:  39    -0.104011675120E+04   -0.12264E-03   -0.11651E-03 34215   0.164E-01    0.387E-01
DAV:  40    -0.104011683620E+04   -0.85000E-04   -0.92032E-04 32385   0.160E-01    0.229E-01
DAV:  41    -0.104011689275E+04   -0.56555E-04   -0.73604E-04 31920   0.138E-01    0.197E-01
DAV:  42    -0.104011692990E+04   -0.37145E-04   -0.55900E-04 30105   0.128E-01    0.188E-01
DAV:  43    -0.104011694678E+04   -0.16882E-04   -0.43707E-04 29640   0.113E-01    0.180E-01
DAV:  44    -0.104011695958E+04   -0.12797E-04   -0.35763E-04 28410   0.103E-01    0.149E-01
DAV:  45    -0.104011697895E+04   -0.19375E-04   -0.26318E-04 23910   0.817E-02    0.129E-01
DAV:  46    -0.104011699013E+04   -0.11180E-04   -0.20932E-04 22485   0.738E-02    0.121E-01
DAV:  47    -0.104011699403E+04   -0.38976E-05   -0.17643E-04 24285   0.703E-02
   1 F= -.10401170E+04 E0= -.10401170E+04  d E =-.179580E-15  mag=    96.0000

Gd2O3, as DFT relaxed it:
Ia-3; a 10.771, b 10.771, c 10.771, α 90.0, β 90.0, γ 90.0
Gd 8b 0.250 0.250 0.250
Gd 24d 0.750 0.469 0.500
O 48e 0.379 0.391 0.151
Gd has 6 O at 2.28–2.38 Å.

The relaxation of Gd2O3 on the coarser k-mesh, printed by the script:
step   energy/eV  volume/Å³  force/(eV/Å)  pressure/GPa  cycles
   1  -933.84734    629.542        0.0208        -1.209      24
   2  -933.85999    623.937        0.0034         0.214      17
   3  -933.86668    624.783        0.0006        -0.286      20
   4   -933.8689    624.298        0.0004         0.236      16
   5  -933.86221    627.397        0.0044        -1.098      24
   6  -933.86639    624.841         0.002        -0.101      15

VASP's OSZICAR for Gd2O3, on the final 3×3×3 k-mesh:
       N       E                     dE             d eps       ncg     rms          rms(c)
DAV:   1     0.740191445304E+04    0.74019E+04   -0.17302E+05  5848   0.244E+03
DAV:   2     0.207005473634E+04   -0.53319E+04   -0.44219E+04  5696   0.663E+02
DAV:   3    -0.384672377008E+03   -0.24547E+04   -0.19422E+04  7112   0.367E+02
DAV:   4    -0.100869476984E+04   -0.62402E+03   -0.59036E+03  8008   0.200E+02
DAV:   5    -0.105241590987E+04   -0.43721E+02   -0.42550E+02  8976   0.651E+01
DAV:   6    -0.105477811010E+04   -0.23622E+01   -0.23329E+01  9576   0.165E+01    0.259E+02
DAV:   7    -0.923558347028E+03    0.13122E+03   -0.18643E+02  8704   0.577E+01    0.170E+02
DAV:   8    -0.930610270394E+03   -0.70519E+01   -0.55136E+01  9400   0.314E+01    0.271E+02
DAV:   9    -0.929500582961E+03    0.11097E+01   -0.73440E+00  9304   0.103E+01    0.347E+02
DAV:  10    -0.933534222071E+03   -0.40336E+01   -0.23101E+01  8232   0.298E+01    0.186E+02
DAV:  11    -0.933933575051E+03   -0.39935E+00   -0.56300E+00  8952   0.139E+01    0.156E+02
DAV:  12    -0.933842035921E+03    0.91539E-01   -0.10037E+00  8880   0.491E+00    0.855E+01
DAV:  13    -0.933842461904E+03   -0.42598E-03   -0.44005E-01 10240   0.278E+00    0.517E+01
DAV:  14    -0.933849332921E+03   -0.68710E-02   -0.91041E-02  9584   0.963E-01    0.494E+01
DAV:  15    -0.933857871450E+03   -0.85385E-02   -0.28918E-02  9816   0.740E-01    0.339E+01
DAV:  16    -0.933861712305E+03   -0.38409E-02   -0.22610E-02  9240   0.778E-01    0.149E+01
DAV:  17    -0.933862647135E+03   -0.93483E-03   -0.17146E-02 10240   0.597E-01    0.409E+00
DAV:  18    -0.933863335854E+03   -0.68872E-03   -0.71481E-03  9240   0.473E-01    0.415E+00
DAV:  19    -0.933863608282E+03   -0.27243E-03   -0.16052E-03  9504   0.106E-01    0.304E+00
DAV:  20    -0.933863507284E+03    0.10100E-03   -0.15022E-03  8328   0.166E-01    0.258E+00
DAV:  21    -0.933863704794E+03   -0.19751E-03   -0.43842E-04  8712   0.922E-02    0.207E+00
DAV:  22    -0.933863713368E+03   -0.85739E-05   -0.13021E-04  7096   0.363E-02    0.188E+00
DAV:  23    -0.933863752609E+03   -0.39241E-04   -0.22767E-05  5224   0.430E-02    0.171E+00
DAV:  24    -0.933863771910E+03   -0.19300E-04   -0.22070E-05  4440   0.278E-02    0.164E+00
DAV:  25    -0.933863796232E+03   -0.24323E-04   -0.12769E-05  3840   0.267E-02    0.131E+00
DAV:  26    -0.933863819436E+03   -0.23204E-04   -0.15465E-05  4064   0.244E-02    0.103E+00
DAV:  27    -0.933863863211E+03   -0.43775E-04   -0.55868E-05  6608   0.500E-02    0.359E-01
DAV:  28    -0.933863874479E+03   -0.11268E-04   -0.42671E-05  4600   0.206E-02
   1 F= -.93386387E+03 E0= -.93386387E+03  d E =-.821472E-45  mag=   112.0000

Sb2O5, as DFT relaxed it:
C2/c; a 12.670, b 4.793, c 5.437, α 90.0, β 103.9, γ 90.0
Sb 8f 0.138 0.241 0.279
O 8f 0.297 0.080 0.376
O 8f 0.398 0.413 0.053
O 4e 0.000 0.423 0.250
Sb has 6 O at 1.90–2.11 Å.

The relaxation of Sb2O5 on the coarser k-mesh, printed by the script:
step   energy/eV  volume/Å³  force/(eV/Å)  pressure/GPa  cycles
   1  -179.59622    162.099         0.056        -1.846       9
   2  -179.60646    160.297        0.0144         0.025      13

VASP's OSZICAR for Sb2O5, on the final 5×5×4 k-mesh:
       N       E                     dE             d eps       ncg     rms          rms(c)
DAV:   1    -0.179907492092E+03   -0.17991E+03   -0.42432E+00 15556   0.690E+01    0.468E+00
DAV:   2    -0.179603148089E+03    0.30434E+00   -0.96174E-01 15036   0.410E+01    0.818E-01
DAV:   3    -0.179607874968E+03   -0.47269E-02   -0.24557E-01 16116   0.958E+00    0.868E-01
DAV:   4    -0.179608789634E+03   -0.91467E-03   -0.16649E-02 15636   0.155E+00    0.103E+00
DAV:   5    -0.179611639268E+03   -0.28496E-02   -0.49040E-03 15004   0.342E+00    0.401E-01
DAV:   6    -0.179609105033E+03    0.25342E-02   -0.78696E-03 14724   0.338E+00    0.264E-01
DAV:   7    -0.179609220187E+03   -0.11515E-03   -0.98571E-04 15052   0.251E-01    0.244E-01
DAV:   8    -0.179609229349E+03   -0.91621E-05   -0.31299E-05 10964   0.116E-01    0.172E-01
DAV:   9    -0.179609287311E+03   -0.57963E-04   -0.95980E-05 13020   0.204E-01    0.966E-02
DAV:  10    -0.179609263716E+03    0.23595E-04   -0.59786E-06  7572   0.888E-02    0.279E-02
DAV:  11    -0.179609260390E+03    0.33268E-05   -0.36437E-05 11044   0.590E-02
   1 F= -.17960926E+03 E0= -.17960926E+03  d E =-.857237E-24

MnSb2O6, as DFT relaxed it:
P321; a 8.825, b 8.825, c 4.705, α 90.0, β 90.0, γ 120.0
Mn 3e 0.368 0.368 0.000
Sb 1a 0.000 0.000 0.000
Sb 2d 0.667 0.333 0.494
Sb 3f 0.695 0.695 0.500
O 6g 0.776 0.555 0.721
O 6g 0.529 0.117 0.269
O 6g 0.111 0.214 0.763
Mn has 6 O at 2.11–2.27 Å; Sb has 6 O at 1.98–2.03 Å.

The relaxation of MnSb2O6 on the coarser k-mesh, printed by the script:
step   energy/eV  volume/Å³  force/(eV/Å)  pressure/GPa  cycles
   1   -350.6972    318.728        0.0888        -0.437      24
   2  -350.70247    317.334        0.0122        -0.031      17

VASP's OSZICAR for MnSb2O6, on the final 5×3×3 k-mesh:
       N       E                     dE             d eps       ncg     rms          rms(c)
DAV:   1     0.833024506420E+04    0.83302E+04   -0.49373E+04 11472   0.157E+04
DAV:   2     0.347936966276E+04   -0.48509E+04   -0.41209E+04  9804   0.276E+03
DAV:   3     0.794814846583E+03   -0.26846E+04   -0.25052E+04 10700   0.965E+02
DAV:   4    -0.476005118090E+02   -0.84242E+03   -0.76697E+03 13208   0.736E+02
DAV:   5    -0.319171410186E+03   -0.27157E+03   -0.25111E+03 13504   0.586E+02
DAV:   6    -0.408831220217E+03   -0.89660E+02   -0.84574E+02 13628   0.347E+02    0.750E+01
DAV:   7    -0.343163172783E+03    0.65668E+02   -0.31451E+02 13136   0.243E+02    0.477E+01
DAV:   8    -0.348056603418E+03   -0.48934E+01   -0.10603E+02 13728   0.137E+02    0.361E+01
DAV:   9    -0.348472585227E+03   -0.41598E+00   -0.65710E+01 13728   0.149E+02    0.147E+01
DAV:  10    -0.350045693288E+03   -0.15731E+01   -0.23966E+01 13688   0.829E+01    0.164E+01
DAV:  11    -0.350830513129E+03   -0.78482E+00   -0.62641E+00 13712   0.331E+01    0.150E+01
DAV:  12    -0.350566396976E+03    0.26412E+00   -0.45208E+00 13564   0.465E+01    0.460E+00
DAV:  13    -0.350814869648E+03   -0.24847E+00   -0.19491E+00 13728   0.150E+01    0.269E+00
DAV:  14    -0.350737723951E+03    0.77146E-01   -0.31974E-01 13648   0.118E+01    0.186E+00
DAV:  15    -0.350715949350E+03    0.21775E-01   -0.12636E-01 13708   0.549E+00    0.153E+00
DAV:  16    -0.350725363943E+03   -0.94146E-02   -0.34635E-02 13024   0.336E+00    0.858E-01
DAV:  17    -0.350719496886E+03    0.58671E-02   -0.25186E-02 13608   0.296E+00    0.437E-01
DAV:  18    -0.350719528267E+03   -0.31382E-04   -0.71651E-03 12296   0.158E+00    0.326E-01
DAV:  19    -0.350719225488E+03    0.30278E-03   -0.50342E-03 13596   0.834E-01    0.195E-01
DAV:  20    -0.350719285638E+03   -0.60150E-04   -0.10518E-03 13368   0.503E-01    0.175E-01
DAV:  21    -0.350719253749E+03    0.31890E-04   -0.32511E-04 12504   0.243E-01    0.145E-01
DAV:  22    -0.350719322896E+03   -0.69148E-04   -0.11044E-04 10664   0.303E-01    0.117E-01
DAV:  23    -0.350719223038E+03    0.99859E-04   -0.10986E-04  8952   0.284E-01    0.953E-02
DAV:  24    -0.350719225284E+03   -0.22458E-05   -0.16451E-04 10264   0.133E-01    0.496E-02
DAV:  25    -0.350719221776E+03    0.35079E-05   -0.12361E-05  5984   0.683E-02
   1 F= -.35071922E+03 E0= -.35071922E+03  d E =-.219995E-06  mag=    15.0003

Gd3SbO7, as DFT relaxed it:
Cmcm; a 7.479, b 10.612, c 7.541, α 90.0, β 90.0, γ 90.0
Gd 4b 0.500 0.000 0.500
Gd 8g 0.766 0.234 0.750
Sb 4a 0.000 0.000 0.500
O 16h 0.805 0.124 0.470
O 4c 0.500 0.566 0.750
O 4c 0.500 0.130 0.750
O 4c 0.500 0.864 0.750
Gd has 7 or 8 O at 2.23–2.64 Å; Sb has 6 O at 1.97–2.01 Å.

The relaxation of Gd3SbO7 on the coarser k-mesh, printed by the script:
step   energy/eV  volume/Å³  force/(eV/Å)  pressure/GPa  cycles
   1  -443.87269    301.473        0.0567        -1.086      26
   2  -443.87957    299.271        0.0078         0.005      17

VASP's OSZICAR for Gd3SbO7, on the final 4×4×3 k-mesh:
       N       E                     dE             d eps       ncg     rms          rms(c)
DAV:   1     0.403654571743E+04    0.40365E+04   -0.84351E+04 16832   0.860E+03
DAV:   2     0.118703816625E+04   -0.28495E+04   -0.22947E+04 15094   0.148E+03
DAV:   3    -0.157618751066E+03   -0.13447E+04   -0.11716E+04 16848   0.519E+02
DAV:   4    -0.481064090576E+03   -0.32345E+03   -0.30752E+03 18492   0.286E+02
DAV:   5    -0.507945061647E+03   -0.26881E+02   -0.26353E+02 18984   0.861E+01
DAV:   6    -0.509668257318E+03   -0.17232E+01   -0.16950E+01 18912   0.201E+01    0.164E+02
DAV:   7    -0.441786670213E+03    0.67882E+02   -0.65250E+01 15024   0.963E+01    0.101E+02
DAV:   8    -0.442748081269E+03   -0.96141E+00   -0.34778E+01 18712   0.525E+01    0.149E+02
DAV:   9    -0.443163846798E+03   -0.41577E+00   -0.52868E+00 17728   0.180E+01    0.206E+02
DAV:  10    -0.443654724557E+03   -0.49088E+00   -0.12484E+01 16896   0.511E+01    0.133E+02
DAV:  11    -0.444043842301E+03   -0.38912E+00   -0.37156E+00 17688   0.137E+01    0.117E+02
DAV:  12    -0.443947428198E+03    0.96414E-01   -0.57901E-01 18080   0.856E+00    0.653E+01
DAV:  13    -0.443896424482E+03    0.51004E-01   -0.38255E-01 18304   0.459E+00    0.417E+01
DAV:  14    -0.443896361258E+03    0.63224E-04   -0.16343E-01 18744   0.216E+00    0.317E+01
DAV:  15    -0.443888963601E+03    0.73977E-02   -0.44825E-02 18176   0.182E+00    0.143E+01
DAV:  16    -0.443889851074E+03   -0.88747E-03   -0.30404E-02 18864   0.942E-01    0.621E+00
DAV:  17    -0.443889443626E+03    0.40745E-03   -0.10245E-02 18120   0.104E+00    0.699E-01
DAV:  18    -0.443889957493E+03   -0.51387E-03   -0.73635E-03 18688   0.445E-01    0.288E+00
DAV:  19    -0.443890179746E+03   -0.22225E-03   -0.25432E-03 18720   0.234E-01    0.189E+00
DAV:  20    -0.443890299464E+03   -0.11972E-03   -0.10992E-03 18760   0.170E-01    0.198E+00
DAV:  21    -0.443890319751E+03   -0.20287E-04   -0.53245E-04 18624   0.115E-01    0.154E+00
DAV:  22    -0.443890332208E+03   -0.12457E-04   -0.25314E-04 17744   0.680E-02    0.103E+00
DAV:  23    -0.443890325187E+03    0.70211E-05   -0.10725E-04 15120   0.744E-02    0.424E-01
DAV:  24    -0.443890328508E+03   -0.33215E-05   -0.61206E-05 12656   0.504E-02
   1 F= -.44389033E+03 E0= -.44389033E+03  d E =-.747468E-12  mag=    42.0000
